# The linear electro-optic effect: TiBe2Se3O10, polymorph S1

The nominal charges in TiBe2Se3O10 are Ti +4, Be +2, Se +4 and O -2.

The modes are from r²SCAN+rVV10, and the response to a field from r²SCAN, in our DFT code.

A field changes the inverse of ε∞ by r times the field, which is the linear electro-optic effect. In a field too fast for the crystal to change its shape, r has two parts. The electrons' is −4d/n⁴ along a principal axis, from the second-harmonic tensor d that was calculated with the piezoelectricity. In pm/V, with the light's pairs xx, yy, zz, yz, xz and xy as rows and the field along x, y and z as columns, it is:

```
 0.765   0.576  -0.740
-0.185   2.217   0.755
-0.240   0.547   0.105
-0.019   0.706   0.567
-0.739   0.027  -0.200
 0.637  -0.121  -0.006
```

The ions' part comes from modes that both carry a dipole p and have a Raman tensor R. A field E moves the mode by p·E/ω², which changes ε∞ by 4πR/V times that. The dipoles and tensors are those calculated for the infrared and Raman spectra. Each mode gives the following to r₂₂, the largest entry of the whole, and to its own largest entry, in pm/V:

| cm⁻¹ | Symmetry | Size of p (e/√amu) | Size of R (Å²/√amu) | To r₂₂ | Its largest |
| --- | --- | --- | --- | --- | --- |
| 86.4 | A | 0.0977 | 0.308 | -0.0908 | 0.2484 |
| 111.8 | A | 0.0508 | 0.592 | -0.0015 | 0.2128 |
| 133.8 | A | 0.1633 | 0.570 | 0.0159 | 0.4305 |
| 139.1 | A | 0.1290 | 0.722 | 0.0492 | 0.3692 |
| 151.6 | A | 0.0765 | 0.611 | 0.0031 | 0.2298 |
| 154.1 | A | 0.1127 | 0.408 | 0.0366 | 0.1415 |
| 178.7 | A | 0.0999 | 1.010 | 0.1002 | 0.2060 |
| 204.7 | A | 0.2642 | 1.244 | -0.0606 | 0.6553 |
| 213.6 | A | 0.1035 | 0.608 | -0.0976 | 0.1031 |
| 230.9 | A | 0.0792 | 0.806 | -0.0692 | 0.0801 |
| 250.5 | A | 0.0962 | 0.657 | -0.0582 | 0.0582 |
| 256.5 | A | 0.2789 | 0.808 | 0.1553 | 0.2969 |
| 266.5 | A | 0.2799 | 0.668 | -0.0096 | 0.2108 |
| 267.5 | A | 0.1259 | 1.431 | 0.1425 | 0.2182 |
| 294.2 | A | 0.4689 | 1.264 | 0.4194 | 0.5558 |
| 315.3 | A | 0.2465 | 0.686 | 0.0157 | 0.1136 |
| 327.5 | A | 0.5506 | 0.965 | 0.0067 | 0.3838 |
| 341.9 | A | 0.5799 | 0.800 | 0.1014 | 0.2270 |
| 355.7 | A | 0.2440 | 0.928 | 0.1158 | 0.1966 |
| 373.6 | A | 0.0901 | 0.558 | -0.0178 | 0.0402 |
| 395.7 | A | 0.0856 | 1.081 | -0.0345 | 0.0562 |
| 423.3 | A | 0.2680 | 1.393 | -0.0061 | 0.1926 |
| 432.8 | A | 0.2854 | 1.271 | -0.0025 | 0.1612 |
| 451.0 | A | 0.7184 | 1.269 | 0.3934 | 0.3934 |
| 459.6 | A | 0.5821 | 2.287 | 0.2230 | 0.4114 |
| 471.8 | A | 0.4364 | 1.473 | 0.2480 | 0.2480 |
| 486.8 | A | 0.1758 | 1.182 | 0.0451 | 0.0451 |
| 529.8 | A | 0.8268 | 2.434 | 0.1586 | 0.4855 |
| 539.8 | A | 0.4880 | 1.540 | 0.0462 | 0.1641 |
| 592.2 | A | 0.6156 | 1.629 | -0.0895 | 0.3386 |
| 605.0 | A | 1.1780 | 0.905 | 0.0140 | 0.1999 |
| 651.4 | A | 0.9696 | 3.271 | 0.1137 | 0.5748 |
| 665.8 | A | 0.7021 | 1.691 | -0.0714 | 0.2398 |
| 693.6 | A | 0.4586 | 1.860 | -0.0522 | 0.1215 |
| 698.1 | A | 1.0298 | 1.684 | 0.2639 | 0.2639 |
| 732.5 | A | 0.5885 | 2.798 | 0.1072 | 0.1388 |
| 740.1 | A | 0.8875 | 1.286 | 0.0316 | 0.1708 |
| 763.5 | A | 1.0152 | 2.090 | -0.0155 | 0.3168 |
| 779.7 | A | 0.6301 | 1.008 | 0.0442 | 0.1270 |
| 795.0 | A | 0.8225 | 3.394 | 0.0013 | 0.2932 |
| 812.5 | A | 0.4615 | 2.170 | 0.0843 | 0.1007 |
| 842.4 | A | 0.8861 | 7.591 | 0.8128 | 0.8128 |
| 898.2 | A | 0.3079 | 2.543 | -0.0060 | 0.0909 |
| 926.4 | A | 0.7891 | 1.864 | 0.0277 | 0.1328 |
| 947.0 | A | 0.7198 | 4.122 | 0.2273 | 0.2273 |

Together with the electrons' part, the tensor at zero strain is:

```
 2.099   1.616  -1.230
-1.404   5.538   1.467
-0.453   1.155   0.203
-0.366   1.267   1.933
-2.404   0.060  -0.139
 3.470  -0.291  -0.474
```

So r₂₂ is 2.217 from the electrons plus 3.321 from the ions, or 5.538 pm/V. The bound on d gives an error of 0.027, an error of 0.238 Å² in each atom's Raman slopes 0.084, the tests of the frequencies 0.012 and the error of ε∞ 0.044, which is 0.100 in quadrature. A slow field also strains the crystal, which adds a part that isn't included. The light's frequency is taken as zero.

The error bars are numerical, and rounded up. They leave out the functional's own error, which is usually the larger, and all effects of temperature.
